# Thermal expansion and heat capacity: Mg3TeI10, polymorph S5

The nominal charges in Mg3TeI10 are Mg +2, Te +4 and I -1.

Thermal expansion and heat capacity of polymorph S5, from harmonic phonons in the learned potential
| At 300 K | Value | Error bar | The bar covers |
| --- | --- | --- | --- |
| Volume expansion, first order (10⁻⁶/K) | 81.5 | ±6.3 | supercell, mesh and strain; the two theories; the potential against DFT |
| Volume expansion, quasi-harmonic over volume (10⁻⁶/K) | 78.9 | ±6.1 | the two theories; the fit's range; the potential against DFT |
| Grüneisen parameter, αBV/Cv | 1.12 | ±0.05 | supercell, mesh and strain; the two theories; the potential against DFT |
| Cp (J/(K mol of atoms)) | 24.93 | ±0.11 | supercell, mesh and strain; the expansion's bar |
| Vibrational entropy (J/(K mol of atoms)) | 47.10 | ±0.52 | supercell, mesh and strain; the potential against DFT |
| Static bulk modulus (GPa) | 15.3 | ±0.6 | supercell, mesh and strain; the potential against DFT |
| Bulk modulus, quasi-harmonic over volume (GPa) | 13.4 | ±0.6 | the fit's range; the potential against DFT |
| Cp (J/(g K)) | 0.237 | ±0.001 | supercell, mesh and strain; the expansion's bar |
| Debye temperature of the hot limit, from the mean square frequency (K) | 229 | not calculated | nothing |

Linear expansion of S5 at 300 K, to first order (10⁻⁶/K)
| Run | Along a | Along b | Along c | Least principal value | Middle | Greatest |
| --- | --- | --- | --- | --- | --- | --- |
| Main | 23.9 | 24.4 | 33.1 | 23.9 | 24.5 | 33.2 |
| Repeated with other settings | 24.2 | 23.9 | 34.3 | 23.8 | 24.2 | 34.6 |

Against temperature
| T (K) | Volume expansion, first order (10⁻⁶/K) | Volume expansion, quasi-harmonic over volume (10⁻⁶/K) | Cp, first order (J/(g K)) | Bulk modulus, quasi-harmonic over volume (GPa) |
| --- | --- | --- | --- | --- |
| 100 | 71.7 | 69.1 | 0.193 | 14.5 |
| 200 | 79.7 | 77.0 | 0.227 | 14.0 |
| 300 | 81.5 | 78.9 | 0.237 | 13.4 |
| 400 | 82.2 | 79.2 | 0.243 | 13.0 |
| 600 | 82.7 | 78.0 | 0.249 | 12.2 |

Sources of the error bar on the first-order volume expansion of S5, added in quadrature
| Source | Arithmetic | Change (10⁻⁶/K) |
| --- | --- | --- |
| supercell, mesh and strain | 82.63 − 81.53 | 1.10 |
| the two theories | 78.85 − 81.53 | −2.68 |
| the potential against DFT | 81.53 × (0.96²/0.99 − 1) | −5.63 |

Limits and warnings
No bar covers anharmonicity beyond the quasi-harmonic level or the functional's error. The test against DFT enters only as overall ratios of the forces in a fixed cell, and strains nothing, so the potential's error can be far over these bars, most of all in the bulk modulus.
With the force constants interpolated between the supercell's own wave vectors, S5 has imaginary modes down to 0.19i THz, which are left out of any sum that meets them. At q = (0, 0, 1/2) in the conventional cell's reciprocal axes, interpolation gives 0.19i THz, and a supercell that holds that wave vector gives 0.33 THz. So that mode is an artefact of the interpolation.
In S5 45% of the rms force at 600 K isn't harmonic, so its values at that temperature and above are rough.
No separate long-range electric term is added to the phonons, so the splitting of longitudinal from transverse optical modes is missing at Γ and rough near it.
Values above room temperature assume that the phase survives.

Wall time and hardware
The relaxation and the phonons at rest, under strain and at each volume, with their tests, in the learned potential, for S5 (28 atoms in the cell): 7 s on one H100 and 20 CPU cores, both shared with up to five other calculations.
